# A search for the first decomposition for S98: K2NaCa6Ta6Tl2CuO24

Its self-consistent runs, the preliminary ones and those for corrections included. Energies and band edges depend on the cutoff and k-points, and different programs and functionals share no zero
| Program | Functional | Cutoff (eV) | Cell | Å³/atom | k-points | Energy (eV) | Pressure (GPa) | Largest force (eV/Å) |
| --- | --- | --- | --- | --- | --- | --- | --- | --- |
| VASP | r2scan+rvv10 (spin) | 500 | Tl4O2 | 23.968 | 8 | −226.03587 |  | 0.0510 |
| VASP | r2scan+rvv10 | 600 | Tl4O2 | 22.494 | 8 | −226.08005 | −0.036 | 0.0064 |
| VASP | r2scan+rvv10 | 600 | Tl4O2 | 22.494 | 21 | −226.05243 | 0.114 | 0.0413 |
| VASP | r2scan+rvv10 (spin) | 500 | Ca16Ta8O36 | 12.750 | 5 | −1004.24759 |  | 0.1351 |
| VASP | r2scan+rvv10 | 600 | Ca16Ta8O36 | 12.610 | 4 | −1004.37283 | 0.014 | 0.0121 |
| VASP | r2scan+rvv10 | 600 | Ca16Ta8O36 | 12.610 | 12 | −1004.37769 | 0.016 | 0.0121 |
| VASP | r2scan+rvv10 (spin) | 500 | Tl2Cu4O4 | 15.017 | 11 | −177.37062 |  | 0.2411 |
| VASP | r2scan+rvv10 (spin) | 600 | Tl2Cu4O4 | 14.679 | 11 | −177.37450 | 0.060 | 0.0044 |
| VASP | r2scan+rvv10 (spin) | 600 | Tl2Cu4O4 | 14.679 | 42 | −177.37638 | −0.035 | 0.0053 |
| VASP | r2scan+rvv10 | 500 | Tl2Cu4O4 | 14.679 | 17 | −176.92687 |  | 0.1198 |
| VASP | r2scan+rvv10 (spin) | 500 | Tl2Cu4O4 | 14.679 | 17 | −177.39944 |  | 0.0069 |
| VASP | r2scan+rvv10 (spin) | 500 | Tl2Cu4O4 | 14.679 | 17 | −177.36654 |  | 0.0417 |
| VASP | r2scan+rvv10 (spin) | 500 | Tl4Cu8O8 | 14.679 | 14 | −354.81322 |  | 0.0878 |
| VASP | r2scan+rvv10 (spin) | 500 | Tl2Cu4O4 | 14.679 | 18 | −177.39836 |  | 0.0083 |
| VASP | r2scan+rvv10 (spin) | 500 | Tl4Cu8O8 | 14.679 | 12 | −354.79166 |  | 0.0118 |
| VASP | r2scan+rvv10 (spin) | 500 | Tl4Cu8O8 | 14.679 | 12 | −354.74129 |  | 0.0342 |
| VASP | r2scan+rvv10 (spin) | 600 | Tl4Cu8O8 | 14.679 | 24 | −354.77456 | −0.076 | 0.0884 |
| VASP | r2scan+rvv10 (spin) | 500 | K1Ta1O3 | 12.738 | 10 | −91.10489 |  | 0.0000 |
| VASP | r2scan+rvv10 | 600 | K1Ta1O3 | 12.627 | 8 | −91.10720 | 0.061 | 0.0000 |
| VASP | r2scan+rvv10 | 600 | K1Ta1O3 | 12.627 | 28 | −91.11709 | 0.030 | 0.0000 |
| VASP | r2scan+rvv10 (spin) | 500 | Na4Ta4O12 | 11.699 | 10 | −344.12343 |  | 0.0369 |
| VASP | r2scan+rvv10 | 600 | Na4Ta4O12 | 11.554 | 8 | −344.09941 | 0.116 | 0.0099 |
| VASP | r2scan+rvv10 | 600 | Na4Ta4O12 | 11.554 | 26 | −344.13750 | 0.097 | 0.0139 |
| VASP | r2scan+rvv10 (spin) | 500 | Ta7Cu6 | 14.899 | 8 | −418.30047 |  | 0.6613 |
| VASP | r2scan+rvv10 | 600 | Ta7Cu6 | 14.729 | 8 | −418.29454 | 0.117 | 0.0123 |
| VASP | r2scan+rvv10 (spin) | 500 | Ta7Cu6 | 14.729 | 28 | −418.28311 |  | 0.0632 |
| VASP | r2scan+rvv10 | 500 | Ta7Cu6 | 14.729 | 28 | −418.28311 |  | 0.0633 |
| VASP | r2scan+rvv10 | 600 | Ta7Cu6 | 14.729 | 35 | −418.26334 | 0.093 | 0.0423 |
| VASP | r2scan+rvv10 (spin) | 500 | Na12Ta4O16 | 12.094 | 8 | −416.73594 |  | 0.1168 |
| VASP | r2scan+rvv10 | 600 | Na12Ta4O16 | 11.899 | 6 | −416.77790 | −0.014 | 0.0225 |
| VASP | r2scan+rvv10 | 600 | Na12Ta4O16 | 11.899 | 24 | −416.77931 | −0.016 | 0.0216 |
| VASP | r2scan+rvv10 (spin) | 500 | Na2Ta2O4 | 10.859 | 14 | −151.07999 |  | 0.1281 |
| VASP | r2scan+rvv10 | 600 | Na2Ta2O4 | 10.700 | 12 | −151.09010 | 0.134 | 0.0111 |
| VASP | r2scan+rvv10 | 600 | Na2Ta2O4 | 10.700 | 28 | −151.09717 | 0.094 | 0.0135 |
| VASP | r2scan+rvv10 (spin) | 500 | Na3Ca1Ta4O12 | 11.851 | 11 | −354.09668 |  | 0.1801 |
| VASP | r2scan+rvv10 | 600 | Na3Ca1Ta4O12 | 11.738 | 15 | −354.11101 | −0.050 | 0.0281 |
| VASP | r2scan+rvv10 (spin) | 500 | Na3Ca1Ta4O12 | 11.738 | 24 | −354.06300 |  | 0.0526 |
| VASP | r2scan+rvv10 | 500 | Na3Ca1Ta4O12 | 11.738 | 24 | −354.06290 |  | 0.0533 |
| VASP | r2scan+rvv10 (spin) | 500 | Na3Ca1Ta4O12 | 11.738 | 24 | −354.06284 |  | 0.0521 |
| VASP | r2scan+rvv10 (spin) | 500 | Na3Ca1Ta4O12 | 11.738 | 24 | −354.06289 |  | 0.0536 |
| VASP | r2scan+rvv10 (spin) | 500 | Na3Ca1Ta4O12 | 11.738 | 24 | −354.06290 |  | 0.0535 |
| VASP | r2scan+rvv10 | 600 | Na3Ca1Ta4O12 | 11.738 | 65 | −354.08742 | −0.024 | 0.0394 |
